# A search for the first reaction for S1: MnAg2B12O21

Its self-consistent runs, the preliminary ones and those for corrections included. Energies and band edges depend on the cutoff and k-points, and different programs and functionals share no zero
| Program | Functional | Cutoff (eV) | Cell | Å³/atom | k-points | Energy (eV) | Pressure (GPa) | Largest force (eV/Å) |
| --- | --- | --- | --- | --- | --- | --- | --- | --- |
| VASP | r2scan+rvv10 (spin) | 500 | B6O9 | 9.215 | 12 | −134.32141 |  | 0.0608 |
| VASP | r2scan+rvv10 | 600 | B6O9 | 8.861 | 7 | −134.36670 | −0.094 | 0.0182 |
| VASP | r2scan+rvv10 | 600 | B6O9 | 8.861 | 28 | −134.36687 | −0.128 | 0.0183 |
| VASP | r2scan+rvv10 (spin) | 500 | Mn2O4 | 9.216 | 24 | −67.52365 |  | 0.0808 |
| VASP | r2scan+rvv10 (spin) | 600 | Mn2O4 | 9.145 | 24 | −67.55967 | 0.190 | 0.0027 |
| VASP | r2scan+rvv10 (spin) | 600 | Mn2O4 | 9.145 | 84 | −67.56318 | 0.190 | 0.0009 |
| VASP | r2scan+rvv10 | 500 | Mn2O4 | 9.145 | 36 | −64.30268 |  | 0.3755 |
| VASP | r2scan+rvv10 (spin) | 500 | Mn2O4 | 9.145 | 36 | −67.52875 |  | 0.0042 |
| VASP | r2scan+rvv10 (spin) | 500 | Mn2O4 | 9.145 | 36 | −67.63208 |  | 0.0850 |
| VASP | r2scan+rvv10 (spin) | 500 | Mn4O8 | 9.145 | 20 | −135.22481 |  | 0.2876 |
| VASP | r2scan+rvv10 (spin) | 500 | Mn2O4 | 9.145 | 40 | −67.52808 |  | 0.0040 |
| VASP | r2scan+rvv10 (spin) | 500 | Mn4O8 | 9.145 | 30 | −135.19733 |  | 0.1274 |
| VASP | r2scan+rvv10 (spin) | 500 | Mn2O4 | 9.145 | 39 | −67.52843 |  | 0.0042 |
| VASP | r2scan+rvv10 (spin) | 500 | Mn4O8 | 9.145 | 26 | −135.25944 |  | 0.0904 |
| VASP | r2scan+rvv10 (spin) | 500 | Mn4O8 | 9.145 | 36 | −135.24292 |  | 0.0985 |
| VASP | r2scan+rvv10 (spin) | 500 | Mn2O4 | 9.145 | 46 | −67.52791 |  | 0.0040 |
| VASP | r2scan+rvv10 (spin) | 600 | Mn4O8 | 9.107 | 8 | −135.30202 | 0.198 | 0.0148 |
| VASP | r2scan+rvv10 (spin) | 600 | Mn2O4 | 9.145 | 84 | −67.66625 | −1.633 | 0.0807 |
| VASP | r2scan+rvv10 (spin) | 500 | Ag4B12O20 | 9.296 | 8 | −357.52752 |  | 0.1297 |
| VASP | r2scan+rvv10 | 600 | Ag4B12O20 | 9.145 | 6 | −357.64772 | −0.019 | 0.0217 |
| VASP | r2scan+rvv10 | 600 | Ag4B12O20 | 9.145 | 20 | −357.65091 | −0.026 | 0.0213 |
| VASP | r2scan+rvv10 (spin) | 500 | N4 | 22.291 | 15 | −36.05273 |  | 0.8849 |
| VASP | r2scan+rvv10 | 600 | N4 | 20.298 | 9 | −36.10098 | 0.019 | 0.0264 |
| VASP | r2scan+rvv10 | 600 | N4 | 20.020 | 9 | −36.10134 | 0.048 | 0.0305 |
| VASP | r2scan+rvv10 | 600 | N4 | 20.020 | 39 | −36.10165 | −0.016 | 0.0299 |
| VASP | r2scan+rvv10 (spin) | 500 | Al2N2 | 10.408 | 21 | −38.05245 |  | 0.0016 |
| VASP | r2scan+rvv10 | 600 | Al2N2 | 10.348 | 15 | −38.04971 | 0.057 | 0.0006 |
| VASP | r2scan+rvv10 | 600 | Al2N2 | 10.348 | 56 | −38.05494 | 0.065 | 0.0033 |
| VASP | r2scan+rvv10 (spin) | 500 | Al1N1 | 10.434 | 16 | −18.97749 |  | 0.0000 |
| VASP | r2scan+rvv10 | 600 | Al1N1 | 10.376 | 10 | −18.97318 | 0.041 | 0.0000 |
| VASP | r2scan+rvv10 | 600 | Al1N1 | 10.376 | 47 | −18.97982 | 0.050 | 0.0000 |
| VASP | r2scan+rvv10 (spin) | 500 | Al2N2 | 9.799 | 21 | −37.62397 |  | 0.0000 |
| VASP | r2scan+rvv10 | 600 | Al2N2 | 9.641 | 15 | −37.63010 | 0.262 | 0.0000 |
| VASP | r2scan+rvv10 | 600 | Al2N2 | 9.641 | 48 | −37.63108 | 0.267 | 0.0000 |
| VASP | r2scan+rvv10 (spin) | 500 | Al2B2O6 | 7.938 | 13 | −92.71941 |  | 0.0480 |
| VASP | r2scan+rvv10 | 600 | Al2B2O6 | 7.857 | 10 | −92.73352 | −0.085 | 0.0021 |
| VASP | r2scan+rvv10 | 600 | Al2B2O6 | 7.857 | 32 | −92.73327 | −0.084 | 0.0017 |
| VASP | r2scan+rvv10 (spin) | 500 | Mn2B2O6 | 9.051 | 21 | −105.01162 |  | 0.0697 |
| VASP | r2scan+rvv10 (spin) | 600 | Mn2B2O6 | 8.981 | 21 | −105.04167 | 0.052 | 0.0037 |
| VASP | r2scan+rvv10 (spin) | 600 | Mn2B2O6 | 8.981 | 78 | −105.04187 | 0.053 | 0.0056 |
| VASP | r2scan+rvv10 (spin) | 500 | Mn2B2O6 | 8.981 | 33 | −105.00483 |  | 0.1736 |
| VASP | r2scan+rvv10 (spin) | 500 | Mn2B2O6 | 8.981 | 33 | −105.01600 |  | 0.0188 |
| VASP | r2scan+rvv10 (spin) | 500 | Mn4B4O12 | 8.981 | 20 | −210.03550 |  | 0.1481 |
| VASP | r2scan+rvv10 (spin) | 500 | Mn2B2O6 | 8.981 | 35 | −105.01484 |  | 0.0181 |
| VASP | r2scan+rvv10 (spin) | 600 | Mn2B2O6 | 8.943 | 13 | −105.03929 | 0.078 | 0.0186 |
| VASP | r2scan+rvv10 (spin) | 600 | Mn4B4O12 | 8.956 | 14 | −210.10057 | 0.073 | 0.0138 |
| VASP | r2scan+rvv10 (spin) | 500 | Al2B8O12N2 | 7.528 | 8 | −221.68266 |  | 0.0769 |
| VASP | r2scan+rvv10 | 600 | Al2B8O12N2 | 7.499 | 8 | −221.69035 | −0.014 | 0.0030 |
| VASP | r2scan+rvv10 | 600 | Al2B8O12N2 | 7.499 | 21 | −221.69123 | −0.018 | 0.0027 |
| VASP | r2scan+rvv10 (spin) | 500 | Mn16O24 | 10.415 | 4 | −453.12808 |  | 4.1524 |
| VASP | r2scan+rvv10 (spin) | 600 | Mn16O24 | 10.373 | 4 | −480.54117 | −0.029 | 0.0261 |
| VASP | r2scan+rvv10 (spin) | 500 | Mn16O24 | 10.373 | 7 | −478.94469 |  | 0.3851 |
| VASP | r2scan+rvv10 (spin) | 500 | Mn16O24 | 10.373 | 7 | −480.37016 |  | 0.0351 |
| VASP | r2scan+rvv10 (spin) | 500 | Mn16O24 | 10.373 | 14 | −479.34915 |  | 0.3776 |
| VASP | r2scan+rvv10 (spin) | 600 | Mn16O24 | 10.334 | 10 | −479.89253 | −0.003 | 0.0185 |
| VASP | r2scan+rvv10 (spin) | 600 | Mn16O24 | 10.373 | 11 | −480.52871 | −0.056 | 0.0249 |
| VASP | r2scan+rvv10 (spin) | 600 | Mn16O24 | 10.334 | 21 | −479.89216 | −0.000 | 0.0184 |
